# A search for the first reaction for S57: K12Mg4Zn3Sn5F36

Its self-consistent runs, the preliminary ones and those for corrections included. Energies and band edges depend on the cutoff and k-points, and different programs and functionals share no zero
| Program | Functional | Cutoff (eV) | Cell | Å³/atom | k-points | Energy (eV) | Pressure (GPa) | Largest force (eV/Å) |
| --- | --- | --- | --- | --- | --- | --- | --- | --- |
| VASP | r2scan+rvv10 (spin) | 500 | K1Mg1F3 | 12.656 | 10 | −38.78097 |  | 0.0000 |
| VASP | r2scan+rvv10 | 600 | K1Mg1F3 | 12.374 | 8 | −38.78333 | −0.049 | 0.0000 |
| VASP | r2scan+rvv10 | 600 | K1Mg1F3 | 12.374 | 28 | −38.78333 | −0.046 | 0.0000 |
| VASP | r2scan+rvv10 (spin) | 500 | K8Sn8F24 | 18.954 | 6 | −436.73153 |  | 0.0994 |
| VASP | r2scan+rvv10 | 600 | K8Sn8F24 | 17.909 | 6 | −436.90097 | 0.053 | 0.0091 |
| VASP | r2scan+rvv10 | 600 | K8Sn8F24 | 17.909 | 19 | −436.89854 | −0.020 | 0.0091 |
| VASP | r2scan+rvv10 (spin) | 500 | K1Zn1F3 | 13.207 | 10 | −39.43371 |  | 0.0000 |
| VASP | r2scan+rvv10 | 600 | K1Zn1F3 | 13.108 | 8 | −39.42547 | −0.063 | 0.0000 |
| VASP | r2scan+rvv10 | 600 | K1Zn1F3 | 13.108 | 28 | −39.42582 | −0.052 | 0.0000 |
| VASP | r2scan+rvv10 (spin) | 500 | O8 | 12.975 | 12 | −45.84282 |  | 0.6843 |
| VASP | r2scan+rvv10 (spin) | 600 | O8 | 16.455 | 12 | −46.56322 | 0.073 | 0.0369 |
| VASP | r2scan+rvv10 (spin) | 600 | O8 | 16.382 | 9 | −46.56355 | 0.006 | 0.0039 |
| VASP | r2scan+rvv10 | 500 | O8 | 16.382 | 9 | −40.87446 |  | 0.2180 |
| VASP | r2scan+rvv10 (spin) | 500 | O8 | 16.382 | 9 | −46.54379 |  | 0.1064 |
| VASP | r2scan+rvv10 (spin) | 500 | O8 | 16.382 | 9 | −46.54180 |  | 0.0977 |
| VASP | r2scan+rvv10 (spin) | 500 | O16 | 16.382 | 9 | −93.07049 |  | 0.0945 |
| VASP | r2scan+rvv10 (spin) | 500 | O16 | 16.382 | 10 | −93.08611 |  | 0.0902 |
| VASP | r2scan+rvv10 (spin) | 600 | O8 | 16.382 | 26 | −46.56329 | −0.103 | 0.0045 |
| VASP | r2scan+rvv10 (spin) | 500 | O8 | 12.975 | 24 | −45.84319 |  | 0.6848 |
| VASP | r2scan+rvv10 (spin) | 500 | O8 | 12.975 | 24 | −46.15198 |  | 0.6853 |
| VASP | r2scan+rvv10 (spin) | 500 | O16 | 12.975 | 22 | −92.15458 |  | 0.7489 |
| VASP | r2scan+rvv10 (spin) | 500 | Ti12O22 | 11.303 | 9 | −418.85094 |  | 0.6319 |
| VASP | r2scan+rvv10 (spin) | 600 | Ti12O22 | 11.242 | 9 | −419.09893 | 0.031 | 0.0300 |
| VASP | r2scan+rvv10 | 500 | Ti12O22 | 11.242 | 14 | −418.87500 |  | 0.2532 |
| VASP | r2scan+rvv10 (spin) | 500 | Ti12O22 | 11.242 | 14 | −418.98018 |  | 0.0719 |
| VASP | r2scan+rvv10 (spin) | 500 | Ti12O22 | 11.242 | 14 | −418.98105 |  | 0.0962 |
| VASP | r2scan+rvv10 (spin) | 500 | Ti12O22 | 11.242 | 14 | −418.98073 |  | 0.0748 |
| VASP | r2scan+rvv10 (spin) | 500 | Ti12O22 | 11.242 | 14 | −418.98105 |  | 0.0869 |
| VASP | r2scan+rvv10 (spin) | 500 | Ti12O22 | 11.242 | 14 | −418.98017 |  | 0.0697 |
| VASP | r2scan+rvv10 (spin) | 500 | Ti12O22 | 11.242 | 14 | −418.98018 |  | 0.0706 |
| VASP | r2scan+rvv10 (spin) | 500 | Ti12O22 | 11.242 | 14 | −418.98019 |  | 0.0713 |
| VASP | r2scan+rvv10 (spin) | 600 | Ti12O22 | 11.242 | 48 | −419.09691 | 0.034 | 0.0786 |
| VASP | r2scan+rvv10 (spin) | 500 | Ti4O8 | 10.222 | 16 | −146.40333 |  | 0.0331 |
| VASP | r2scan+rvv10 | 600 | Ti4O8 | 10.145 | 12 | −146.45188 | 0.024 | 0.0082 |
| VASP | r2scan+rvv10 | 600 | Ti4O8 | 10.145 | 39 | −146.45347 | 0.033 | 0.0082 |
| VASP | r2scan+rvv10 (spin) | 500 | Ti8O16 | 10.725 | 8 | −292.72989 |  | 0.1148 |
| VASP | r2scan+rvv10 | 600 | Ti8O16 | 10.644 | 8 | −292.81670 | 0.090 | 0.0225 |
| VASP | r2scan+rvv10 | 600 | Ti8O16 | 10.644 | 24 | −292.81963 | 0.083 | 0.0199 |
| VASP | r2scan+rvv10 (spin) | 500 | Ti2O4 | 11.356 | 12 | −73.16030 |  | 0.0010 |
| VASP | r2scan+rvv10 | 600 | Ti2O4 | 11.318 | 12 | −73.18080 | −0.010 | 0.0011 |
| VASP | r2scan+rvv10 | 600 | Ti2O4 | 11.318 | 38 | −73.18199 | 0.008 | 0.0019 |
| VASP | r2scan+rvv10 (spin) | 500 | Sn2O4 | 12.091 | 15 | −83.33456 |  | 0.0493 |
| VASP | r2scan+rvv10 | 600 | Sn2O4 | 12.034 | 12 | −83.33603 | −0.226 | 0.0032 |
| VASP | r2scan+rvv10 | 600 | Sn2O4 | 12.034 | 42 | −83.34061 | −0.148 | 0.0051 |
| VASP | r2scan+rvv10 (spin) | 500 | K2Ti1F6 | 14.372 | 12 | −80.26128 |  | 0.0098 |
| VASP | r2scan+rvv10 | 600 | K2Ti1F6 | 13.916 | 10 | −80.27074 | 0.080 | 0.0019 |
| VASP | r2scan+rvv10 | 600 | K2Ti1F6 | 13.916 | 27 | −80.27101 | 0.075 | 0.0022 |
| VASP | r2scan+rvv10 (spin) | 500 | Ti2Zn2O6 | 10.299 | 14 | −108.52740 |  | 0.0646 |
| VASP | r2scan+rvv10 | 600 | Ti2Zn2O6 | 10.226 | 10 | −108.54804 | −0.051 | 0.0115 |
| VASP | r2scan+rvv10 | 600 | Ti2Zn2O6 | 10.226 | 40 | −108.54804 | −0.012 | 0.0109 |
| VASP | r2scan+rvv10 (spin) | 500 | K2Zn2F6 | 13.217 | 13 | −78.87913 |  | 0.0115 |
| VASP | r2scan+rvv10 | 600 | K2Zn2F6 | 13.086 | 8 | −78.85438 | 0.080 | 0.0015 |
| VASP | r2scan+rvv10 | 600 | K2Zn2F6 | 13.086 | 33 | −78.85469 | 0.093 | 0.0014 |
| VASP | r2scan+rvv10 (spin) | 500 | Ti1Sn9O20 | 11.936 | 8 | −411.28048 |  | 0.0922 |
| VASP | r2scan+rvv10 | 600 | Ti1Sn9O20 | 11.854 | 6 | −411.31172 | 0.064 | 0.0071 |
| VASP | r2scan+rvv10 | 600 | Ti1Sn9O20 | 11.854 | 21 | −411.31778 | 0.061 | 0.0079 |
| VASP | r2scan+rvv10 (spin) | 500 | Ti12Zn8O32 | 11.318 | 4 | −580.52336 |  | 0.1181 |
| VASP | r2scan+rvv10 | 600 | Ti12Zn8O32 | 11.196 | 4 | −580.70218 | 0.016 | 0.0198 |
| VASP | r2scan+rvv10 | 600 | Ti12Zn8O32 | 11.196 | 6 | −580.70485 | 0.009 | 0.0198 |
